# Adsorption by DFT for S1: CsZnCuF4

Its self-consistent runs, the preliminary ones and those for corrections included. Energies and band edges depend on the cutoff and k-points, and different programs and functionals share no zero. A gap that is reported also takes in k-points off these meshes
| Program | Functional | Cutoff (eV) | Cell | Å³/atom | k-points | Energy (eV) | Band edges on its mesh (eV) | Pressure (GPa) | Largest force (eV/Å) |
| --- | --- | --- | --- | --- | --- | --- | --- | --- | --- |
| Our DFT code | r2scan+rvv10 | 500 | Cs4Cu4Zn4F16 | 16.087 | 10 | −75522.70652 | 5.9349 7.7145 | −0.192 | 0.0276 |
| Our DFT code | r2scan+rvv10 | 500 | Cs4Cu4Zn4F16 | 16.055 | 10 | −75522.70760 | 5.9593 7.7485 | 0.003 | 0.0029 |
| Our DFT code | r2scan+rvv10 | 500 | Cs4Cu4Zn4F16 | 16.055 | 30 | −75522.70753 | 5.9593 7.7485 | 0.003 | 0.0029 |
| Our DFT code | r2scan+rvv10 | 500 | F32Cu8Cs8Zn8 | 37.895 | 4 | −151041.01246 | −0.0170 1.5402 | −0.164 | 0.0200 |
| Our DFT code | r2scan+rvv10 (spin) | 500 | F32Cu8Cs8Zn8H1 | 37.231 | 4 | −151056.35567 |  | 0.028 | 0.6906 |
| Our DFT code | r2scan+rvv10 (spin) | 500 | F32Cu8Cs8Zn8H1 | 37.231 | 4 | −151055.55874 |  | 0.088 | 0.9136 |
| Our DFT code | r2scan+rvv10 (spin) | 500 | F32Cu8Cs8Zn8H1 | 37.231 | 4 | −151056.18258 |  | −0.033 | 0.8839 |
| Our DFT code | r2scan+rvv10 (spin) | 500 | F32Cu8Cs8Zn8H1 | 37.231 | 4 | −151056.46269 |  | −0.056 | 0.3801 |
| Our DFT code | r2scan+rvv10 | 500 | F32Cu8Cs8Zn8H1 | 37.231 | 4 | −151056.47774 |  | −0.098 | 0.6320 |
| Our DFT code | r2scan+rvv10 (spin) | 500 | F32Cu8Cs8Zn8H1 | 37.231 | 4 | −151056.48402 |  | −0.077 | 0.2970 |
| Our DFT code | r2scan+rvv10 (spin) | 500 | F32Cu8Cs8Zn8H1 | 37.231 | 4 | −151056.38254 | 0.8374 1.3687 | −0.169 | 0.5677 |
| Our DFT code | r2scan+rvv10 (spin) | 500 | F32Cu8Cs8Zn8H1 | 37.231 | 4 | −151056.56837 |  | −0.119 | 0.7039 |
| Our DFT code | r2scan+rvv10 (spin) | 500 | F32Cu8Cs8Zn8H1 | 37.231 | 8 | −151056.56843 |  | −0.119 | 0.7036 |
| Our DFT code | r2scan+rvv10 | 500 | F32Cu8Cs8Zn8 | 37.895 | 8 | −151041.01247 | −0.0167 1.5405 | −0.164 | 0.0200 |
| Our DFT code | r2scan+rvv10 | 500 | F32Cu8Cs8Zn8 | 37.895 | 4 | −151041.01254 | −0.0149 1.5421 | −0.160 | 0.0210 |
| Our DFT code | r2scan+rvv10 | 500 | F32Cu8Cs8Zn8 | 37.895 | 4 | −151041.01245 | −0.0167 1.5405 | −0.164 | 0.0200 |
| Our DFT code | r2scan+rvv10 | 500 | H2 | 975.000 | 1 | −31.80144 | −10.7585 0.1427 | 0.000 | 0.0074 |
